# Phonons of S1 in DFT: NaB4SbF16

Calculated with VASP (r²SCAN+rVV10) and phonopy.

## The displacements

| Run | Atom | Displacement (Å) | Energy above the undisplaced cell (meV) | Restoring force over displacement (eV/Å²) | Electronic steps |
| --- | --- | --- | --- | --- | --- |
| 1 | B 1 | 0.0058 −0.0120 −0.0149 | 7.93 | 38.629 | 13 |
| 2 | B 1 | −0.0058 −0.0120 0.0149 | 6.19 | 31.572 | 13 |
| 3 | B 1 | −0.0191 0.0060 −0.0000 | 8.11 | 40.892 | 12 |
| 4 | B 3 | 0.0058 −0.0120 −0.0149 | 6.66 | 32.650 | 12 |
| 5 | B 3 | −0.0058 −0.0120 0.0149 | 8.03 | 41.155 | 12 |
| 6 | B 3 | −0.0191 0.0060 −0.0000 | 6.85 | 35.118 | 12 |
| 7 | B 5 | 0.0058 −0.0120 −0.0149 | 8.54 | 42.933 | 11 |
| 8 | B 5 | −0.0058 −0.0120 0.0149 | 5.54 | 27.848 | 12 |
| 9 | B 5 | −0.0191 0.0060 −0.0000 | 7.71 | 37.594 | 13 |
| 10 | B 7 | 0.0058 −0.0120 −0.0149 | 6.90 | 34.663 | 12 |
| 11 | B 7 | −0.0058 −0.0120 0.0149 | 7.76 | 38.687 | 13 |
| 12 | B 7 | −0.0191 0.0060 −0.0000 | 6.85 | 33.768 | 13 |
| 13 | B 9 | 0.0058 −0.0120 −0.0149 | 8.63 | 42.713 | 13 |
| 14 | B 9 | −0.0058 −0.0120 0.0149 | 8.36 | 44.244 | 11 |
| 15 | B 9 | −0.0191 0.0060 −0.0000 | 6.26 | 30.511 | 12 |
| 16 | B 11 | 0.0058 −0.0120 −0.0149 | 8.73 | 41.188 | 10 |
| 17 | B 11 | −0.0058 −0.0120 0.0149 | 8.18 | 41.330 | 11 |
| 18 | B 11 | −0.0191 0.0060 −0.0000 | 5.97 | 30.115 | 12 |
| 19 | B 13 | 0.0058 −0.0120 −0.0149 | 5.51 | 27.337 | 13 |
| 20 | B 13 | −0.0058 −0.0120 0.0149 | 8.14 | 40.328 | 10 |
| 21 | B 13 | −0.0191 0.0060 −0.0000 | 9.94 | 49.004 | 11 |
| 22 | B 15 | 0.0058 −0.0120 −0.0149 | 7.16 | 35.953 | 13 |
| 23 | B 15 | −0.0058 −0.0120 0.0149 | 7.06 | 34.908 | 13 |
| 24 | B 15 | −0.0191 0.0060 −0.0000 | 8.14 | 40.222 | 12 |
| 25 | F 17 | 0.0058 −0.0120 −0.0149 | 6.05 | 33.519 | 10 |
| 26 | F 17 | −0.0058 −0.0120 0.0149 | 2.76 | 12.196 | 12 |
| 27 | F 17 | −0.0191 0.0060 −0.0000 | 2.79 | 11.920 | 12 |
| 28 | F 19 | 0.0058 −0.0120 −0.0149 | 2.17 | 12.418 | 13 |
| 29 | F 19 | −0.0058 −0.0120 0.0149 | 6.65 | 29.978 | 12 |
| 30 | F 19 | −0.0191 0.0060 −0.0000 | 1.72 | 7.206 | 12 |
| 31 | F 21 | 0.0058 −0.0120 −0.0149 | 2.28 | 11.927 | 11 |
| 32 | F 21 | −0.0058 −0.0120 0.0149 | 2.11 | 10.421 | 11 |
| 33 | F 21 | −0.0191 0.0060 −0.0000 | 5.61 | 28.580 | 13 |
| 34 | F 23 | 0.0058 −0.0120 −0.0149 | 5.50 | 26.755 | 13 |
| 35 | F 23 | −0.0058 −0.0120 0.0149 | 1.44 | 6.963 | 12 |
| 36 | F 23 | −0.0191 0.0060 −0.0000 | 3.33 | 17.167 | 10 |
| 37 | F 25 | 0.0058 −0.0120 −0.0149 | 3.24 | 14.886 | 12 |
| 38 | F 25 | −0.0058 −0.0120 0.0149 | 1.34 | 6.655 | 13 |
| 39 | F 25 | −0.0191 0.0060 −0.0000 | 2.03 | 11.078 | 10 |
| 40 | F 27 | 0.0058 −0.0120 −0.0149 | 2.29 | 10.985 | 11 |
| 41 | F 27 | −0.0058 −0.0120 0.0149 | 3.24 | 15.406 | 12 |
| 42 | F 27 | −0.0191 0.0060 −0.0000 | 1.89 | 9.289 | 12 |
| 43 | F 29 | 0.0058 −0.0120 −0.0149 | 4.54 | 22.399 | 11 |
| 44 | F 29 | −0.0058 −0.0120 0.0149 | 1.69 | 7.616 | 12 |
| 45 | F 29 | −0.0191 0.0060 −0.0000 | 6.21 | 32.048 | 12 |
| 46 | F 31 | 0.0058 −0.0120 −0.0149 | 6.52 | 32.299 | 10 |
| 47 | F 31 | −0.0058 −0.0120 0.0149 | 3.09 | 15.920 | 11 |
| 48 | F 31 | −0.0191 0.0060 −0.0000 | 1.70 | 8.019 | 13 |
| 49 | F 33 | 0.0058 −0.0120 −0.0149 | 3.43 | 16.519 | 13 |
| 50 | F 33 | −0.0058 −0.0120 0.0149 | 5.80 | 29.144 | 13 |
| 51 | F 33 | −0.0191 0.0060 −0.0000 | 1.28 | 6.092 | 11 |
| 52 | F 35 | 0.0058 −0.0120 −0.0149 | 3.76 | 18.620 | 13 |
| 53 | F 35 | −0.0058 −0.0120 0.0149 | 1.17 | 6.008 | 11 |
| 54 | F 35 | −0.0191 0.0060 −0.0000 | 2.23 | 11.432 | 11 |
| 55 | F 37 | 0.0058 −0.0120 −0.0149 | 3.31 | 16.084 | 11 |
| 56 | F 37 | −0.0058 −0.0120 0.0149 | 3.48 | 15.966 | 13 |
| 57 | F 37 | −0.0191 0.0060 −0.0000 | 2.07 | 12.504 | 13 |
| 58 | F 39 | 0.0058 −0.0120 −0.0149 | 3.01 | 16.586 | 13 |
| 59 | F 39 | −0.0058 −0.0120 0.0149 | 3.33 | 16.656 | 12 |
| 60 | F 39 | −0.0191 0.0060 −0.0000 | 1.05 | 6.168 | 13 |
| 61 | F 41 | 0.0058 −0.0120 −0.0149 | 3.48 | 17.487 | 12 |
| 62 | F 41 | −0.0058 −0.0120 0.0149 | 5.75 | 28.494 | 13 |
| 63 | F 41 | −0.0191 0.0060 −0.0000 | 1.72 | 7.440 | 13 |
| 64 | F 43 | 0.0058 −0.0120 −0.0149 | 2.29 | 11.511 | 12 |
| 65 | F 43 | −0.0058 −0.0120 0.0149 | 1.49 | 6.906 | 12 |
| 66 | F 43 | −0.0191 0.0060 −0.0000 | 1.56 | 8.445 | 10 |
| 67 | F 45 | 0.0058 −0.0120 −0.0149 | 1.40 | 6.962 | 10 |
| 68 | F 45 | −0.0058 −0.0120 0.0149 | 4.15 | 21.132 | 13 |
| 69 | F 45 | −0.0191 0.0060 −0.0000 | 1.55 | 7.975 | 13 |
| 70 | F 47 | 0.0058 −0.0120 −0.0149 | 3.94 | 19.225 | 12 |
| 71 | F 47 | −0.0058 −0.0120 0.0149 | 1.34 | 6.950 | 13 |
| 72 | F 47 | −0.0191 0.0060 −0.0000 | 1.07 | 5.566 | 13 |
| 73 | F 49 | 0.0058 −0.0120 −0.0149 | 1.09 | 4.907 | 12 |
| 74 | F 49 | −0.0058 −0.0120 0.0149 | 1.21 | 6.014 | 12 |
| 75 | F 49 | −0.0191 0.0060 −0.0000 | 2.51 | 12.137 | 13 |
| 76 | F 51 | 0.0058 −0.0120 −0.0149 | 1.27 | 7.004 | 13 |
| 77 | F 51 | −0.0058 −0.0120 0.0149 | 2.39 | 11.903 | 10 |
| 78 | F 51 | −0.0191 0.0060 −0.0000 | 2.88 | 14.876 | 13 |
| 79 | F 53 | 0.0058 −0.0120 −0.0149 | 6.28 | 31.561 | 12 |
| 80 | F 53 | −0.0058 −0.0120 0.0149 | 3.34 | 16.581 | 11 |
| 81 | F 53 | −0.0191 0.0060 −0.0000 | 2.29 | 10.244 | 11 |
| 82 | F 55 | 0.0058 −0.0120 −0.0149 | 1.14 | 6.269 | 12 |
| 83 | F 55 | −0.0058 −0.0120 0.0149 | 2.64 | 11.869 | 12 |
| 84 | F 55 | −0.0191 0.0060 −0.0000 | 5.95 | 29.007 | 10 |
| 85 | F 57 | 0.0058 −0.0120 −0.0149 | 1.24 | 5.968 | 13 |
| 86 | F 57 | −0.0058 −0.0120 0.0149 | 3.50 | 17.777 | 13 |
| 87 | F 57 | −0.0191 0.0060 −0.0000 | 3.90 | 19.894 | 11 |
| 88 | F 59 | 0.0058 −0.0120 −0.0149 | 2.03 | 10.299 | 11 |
| 89 | F 59 | −0.0058 −0.0120 0.0149 | 2.54 | 12.306 | 11 |
| 90 | F 59 | −0.0191 0.0060 −0.0000 | 4.94 | 25.613 | 13 |
| 91 | F 61 | 0.0058 −0.0120 −0.0149 | 1.35 | 7.053 | 11 |
| 92 | F 61 | −0.0058 −0.0120 0.0149 | 5.82 | 30.082 | 10 |
| 93 | F 61 | −0.0191 0.0060 −0.0000 | 1.77 | 9.004 | 12 |
| 94 | F 63 | 0.0058 −0.0120 −0.0149 | 1.30 | 6.634 | 12 |
| 95 | F 63 | −0.0058 −0.0120 0.0149 | 2.81 | 15.348 | 13 |
| 96 | F 63 | −0.0191 0.0060 −0.0000 | 3.73 | 19.081 | 13 |
| 97 | F 65 | 0.0058 −0.0120 −0.0149 | 2.83 | 15.121 | 11 |
| 98 | F 65 | −0.0058 −0.0120 0.0149 | 2.10 | 11.213 | 13 |
| 99 | F 65 | −0.0191 0.0060 −0.0000 | 2.20 | 10.457 | 13 |
| 100 | F 67 | 0.0058 −0.0120 −0.0149 | 1.34 | 7.563 | 12 |
| 101 | F 67 | −0.0058 −0.0120 0.0149 | 4.18 | 21.116 | 13 |
| 102 | F 67 | −0.0191 0.0060 −0.0000 | 3.87 | 19.922 | 10 |
| 103 | F 69 | 0.0058 −0.0120 −0.0149 | 1.63 | 6.976 | 11 |
| 104 | F 69 | −0.0058 −0.0120 0.0149 | 4.70 | 26.013 | 13 |
| 105 | F 69 | −0.0191 0.0060 −0.0000 | 2.57 | 14.809 | 13 |
| 106 | F 71 | 0.0058 −0.0120 −0.0149 | 5.27 | 23.935 | 11 |
| 107 | F 71 | −0.0058 −0.0120 0.0149 | 1.20 | 6.934 | 11 |
| 108 | F 71 | −0.0191 0.0060 −0.0000 | 5.18 | 28.739 | 13 |
| 109 | F 73 | 0.0058 −0.0120 −0.0149 | 1.17 | 6.106 | 13 |
| 110 | F 73 | −0.0058 −0.0120 0.0149 | 0.88 | 4.949 | 10 |
| 111 | F 73 | −0.0191 0.0060 −0.0000 | 2.65 | 12.528 | 12 |
| 112 | F 75 | 0.0058 −0.0120 −0.0149 | 2.08 | 11.728 | 11 |
| 113 | F 75 | −0.0058 −0.0120 0.0149 | 1.37 | 6.116 | 13 |
| 114 | F 75 | −0.0191 0.0060 −0.0000 | 7.96 | 39.057 | 11 |
| 115 | F 77 | 0.0058 −0.0120 −0.0149 | 3.46 | 17.247 | 12 |
| 116 | F 77 | −0.0058 −0.0120 0.0149 | 2.33 | 12.077 | 13 |
| 117 | F 77 | −0.0191 0.0060 −0.0000 | 1.02 | 4.027 | 14 |
| 118 | F 79 | 0.0058 −0.0120 −0.0149 | 2.58 | 12.725 | 12 |
| 119 | F 79 | −0.0058 −0.0120 0.0149 | 3.17 | 15.857 | 11 |
| 120 | F 79 | −0.0191 0.0060 −0.0000 | 0.87 | 3.272 | 12 |
| 121 | Na 81 | 0.0058 −0.0120 −0.0149 | 0.34 | 1.002 | 13 |
| 122 | Na 81 | −0.0058 −0.0120 0.0149 | 0.60 | 2.970 | 12 |
| 123 | Na 81 | −0.0191 0.0060 −0.0000 | 0.57 | 3.713 | 13 |
| 124 | Na 83 | 0.0058 −0.0120 −0.0149 | 0.46 | 3.324 | 10 |
| 125 | Na 83 | −0.0058 −0.0120 0.0149 | 0.16 | 2.119 | 13 |
| 126 | Na 83 | −0.0191 0.0060 −0.0000 | 0.89 | 4.312 | 11 |
| 127 | Sb 85 | 0.0058 −0.0120 −0.0149 | 3.44 | 17.890 | 10 |
| 128 | Sb 85 | −0.0058 −0.0120 0.0149 | 4.50 | 22.193 | 11 |
| 129 | Sb 85 | −0.0191 0.0060 −0.0000 | 2.46 | 12.097 | 10 |
| 130 | Sb 87 | 0.0058 −0.0120 −0.0149 | 4.06 | 20.535 | 10 |
| 131 | Sb 87 | −0.0058 −0.0120 0.0149 | 3.96 | 18.890 | 12 |
| 132 | Sb 87 | −0.0191 0.0060 −0.0000 | 2.59 | 12.936 | 13 |
| 133 | B 1 | −0.0058 0.0120 0.0149 | 8.02 | 41.122 | 12 |
| 134 | B 1 | 0.0058 0.0120 −0.0149 | 6.66 | 32.682 | 13 |
| 135 | B 1 | 0.0191 −0.0060 0.0000 | 9.05 | 44.959 | 11 |
| 136 | B 3 | −0.0058 0.0120 0.0149 | 6.17 | 31.542 | 12 |
| 137 | B 3 | 0.0058 0.0120 −0.0149 | 7.93 | 38.657 | 13 |
| 138 | B 3 | 0.0191 −0.0060 0.0000 | 7.44 | 36.343 | 13 |
| 139 | B 5 | −0.0058 0.0120 0.0149 | 8.10 | 40.279 | 11 |
| 140 | B 5 | 0.0058 0.0120 −0.0149 | 5.50 | 27.352 | 11 |
| 141 | B 5 | 0.0191 −0.0060 0.0000 | 7.24 | 37.150 | 13 |
| 142 | B 7 | −0.0058 0.0120 0.0149 | 7.01 | 34.839 | 11 |
| 143 | B 7 | 0.0058 0.0120 −0.0149 | 7.17 | 35.986 | 12 |
| 144 | B 7 | 0.0191 −0.0060 0.0000 | 7.20 | 36.482 | 13 |
| 145 | B 9 | −0.0058 0.0120 0.0149 | 8.17 | 41.310 | 13 |
| 146 | B 9 | 0.0058 0.0120 −0.0149 | 8.72 | 41.198 | 13 |
| 147 | B 9 | 0.0191 −0.0060 0.0000 | 6.40 | 32.820 | 13 |
| 148 | B 11 | −0.0058 0.0120 0.0149 | 8.35 | 44.221 | 12 |
| 149 | B 11 | 0.0058 0.0120 −0.0149 | 8.64 | 42.739 | 11 |
| 150 | B 11 | 0.0191 −0.0060 0.0000 | 6.04 | 29.935 | 12 |
| 151 | B 13 | −0.0058 0.0120 0.0149 | 5.52 | 27.837 | 12 |
| 152 | B 13 | 0.0058 0.0120 −0.0149 | 8.51 | 42.975 | 13 |
| 153 | B 13 | 0.0191 −0.0060 0.0000 | 9.13 | 46.383 | 14 |
| 154 | B 15 | −0.0058 0.0120 0.0149 | 7.76 | 38.653 | 10 |
| 155 | B 15 | 0.0058 0.0120 −0.0149 | 6.86 | 34.718 | 13 |
| 156 | B 15 | 0.0191 −0.0060 0.0000 | 8.19 | 41.427 | 13 |
| 157 | F 17 | −0.0058 0.0120 0.0149 | 6.66 | 29.926 | 11 |
| 158 | F 17 | 0.0058 0.0120 −0.0149 | 2.19 | 12.414 | 13 |
| 159 | F 17 | 0.0191 −0.0060 0.0000 | 2.03 | 12.134 | 10 |
| 160 | F 19 | −0.0058 0.0120 0.0149 | 2.75 | 12.166 | 11 |
| 161 | F 19 | 0.0058 0.0120 −0.0149 | 6.04 | 33.522 | 10 |
| 162 | F 19 | 0.0191 −0.0060 0.0000 | 1.15 | 7.067 | 12 |
| 163 | F 21 | −0.0058 0.0120 0.0149 | 2.57 | 12.274 | 13 |
| 164 | F 21 | 0.0058 0.0120 −0.0149 | 2.05 | 10.297 | 11 |
| 165 | F 21 | 0.0191 −0.0060 0.0000 | 5.22 | 25.657 | 13 |
| 166 | F 23 | −0.0058 0.0120 0.0149 | 5.85 | 30.090 | 10 |
| 167 | F 23 | 0.0058 0.0120 −0.0149 | 1.36 | 7.085 | 13 |
| 168 | F 23 | 0.0191 −0.0060 0.0000 | 3.36 | 16.262 | 13 |
| 169 | F 25 | −0.0058 0.0120 0.0149 | 2.85 | 15.344 | 13 |
| 170 | F 25 | 0.0058 0.0120 −0.0149 | 1.33 | 6.619 | 11 |
| 171 | F 25 | 0.0191 −0.0060 0.0000 | 2.50 | 11.287 | 11 |
| 172 | F 27 | −0.0058 0.0120 0.0149 | 2.16 | 11.196 | 13 |
| 173 | F 27 | 0.0058 0.0120 −0.0149 | 2.87 | 15.138 | 11 |
| 174 | F 27 | 0.0191 −0.0060 0.0000 | 1.84 | 9.303 | 11 |
| 175 | F 29 | −0.0058 0.0120 0.0149 | 4.16 | 21.146 | 12 |
| 176 | F 29 | 0.0058 0.0120 −0.0149 | 1.34 | 7.555 | 12 |
| 177 | F 29 | 0.0191 −0.0060 0.0000 | 7.29 | 35.509 | 11 |
| 178 | F 31 | −0.0058 0.0120 0.0149 | 5.76 | 29.094 | 11 |
| 179 | F 31 | 0.0058 0.0120 −0.0149 | 3.42 | 16.537 | 10 |
| 180 | F 31 | 0.0191 −0.0060 0.0000 | 1.51 | 8.023 | 10 |
| 181 | F 33 | −0.0058 0.0120 0.0149 | 3.07 | 15.978 | 12 |
| 182 | F 33 | 0.0058 0.0120 −0.0149 | 6.47 | 32.274 | 13 |
| 183 | F 33 | 0.0191 −0.0060 0.0000 | 1.16 | 6.084 | 13 |
| 184 | F 35 | −0.0058 0.0120 0.0149 | 3.51 | 17.731 | 11 |
| 185 | F 35 | 0.0058 0.0120 −0.0149 | 1.24 | 5.962 | 12 |
| 186 | F 35 | 0.0191 −0.0060 0.0000 | 2.33 | 11.394 | 13 |
| 187 | F 37 | −0.0058 0.0120 0.0149 | 3.25 | 16.700 | 11 |
| 188 | F 37 | 0.0058 0.0120 −0.0149 | 2.98 | 16.568 | 12 |
| 189 | F 37 | 0.0191 −0.0060 0.0000 | 2.89 | 12.350 | 11 |
| 190 | F 39 | −0.0058 0.0120 0.0149 | 3.51 | 15.968 | 12 |
| 191 | F 39 | 0.0058 0.0120 −0.0149 | 3.21 | 16.122 | 13 |
| 192 | F 39 | 0.0191 −0.0060 0.0000 | 1.42 | 6.108 | 12 |
| 193 | F 41 | −0.0058 0.0120 0.0149 | 3.34 | 16.594 | 13 |
| 194 | F 41 | 0.0058 0.0120 −0.0149 | 6.26 | 31.598 | 12 |
| 195 | F 41 | 0.0191 −0.0060 0.0000 | 1.26 | 7.407 | 12 |
| 196 | F 43 | −0.0058 0.0120 0.0149 | 2.38 | 11.867 | 12 |
| 197 | F 43 | 0.0058 0.0120 −0.0149 | 1.29 | 6.995 | 12 |
| 198 | F 43 | 0.0191 −0.0060 0.0000 | 1.82 | 8.411 | 12 |
| 199 | F 45 | −0.0058 0.0120 0.0149 | 1.38 | 6.945 | 11 |
| 200 | F 45 | 0.0058 0.0120 −0.0149 | 3.92 | 19.235 | 12 |
| 201 | F 45 | 0.0191 −0.0060 0.0000 | 1.71 | 8.218 | 11 |
| 202 | F 47 | −0.0058 0.0120 0.0149 | 4.12 | 21.155 | 11 |
| 203 | F 47 | 0.0058 0.0120 −0.0149 | 1.41 | 6.862 | 13 |
| 204 | F 47 | 0.0191 −0.0060 0.0000 | 1.13 | 5.637 | 11 |
| 205 | F 49 | −0.0058 0.0120 0.0149 | 0.89 | 4.969 | 12 |
| 206 | F 49 | 0.0058 0.0120 −0.0149 | 1.21 | 6.101 | 12 |
| 207 | F 49 | 0.0191 −0.0060 0.0000 | 2.32 | 12.024 | 12 |
| 208 | F 51 | −0.0058 0.0120 0.0149 | 1.49 | 6.875 | 12 |
| 209 | F 51 | 0.0058 0.0120 −0.0149 | 2.30 | 11.485 | 11 |
| 210 | F 51 | 0.0191 −0.0060 0.0000 | 3.25 | 15.830 | 13 |
| 211 | F 53 | −0.0058 0.0120 0.0149 | 5.72 | 28.505 | 13 |
| 212 | F 53 | 0.0058 0.0120 −0.0149 | 3.50 | 17.530 | 14 |
| 213 | F 53 | 0.0191 −0.0060 0.0000 | 1.88 | 10.391 | 10 |
| 214 | F 55 | −0.0058 0.0120 0.0149 | 1.36 | 6.156 | 11 |
| 215 | F 55 | 0.0058 0.0120 −0.0149 | 2.11 | 11.737 | 10 |
| 216 | F 55 | 0.0191 −0.0060 0.0000 | 5.27 | 27.038 | 13 |
| 217 | F 57 | −0.0058 0.0120 0.0149 | 1.16 | 6.047 | 13 |
| 218 | F 57 | 0.0058 0.0120 −0.0149 | 3.79 | 18.629 | 12 |
| 219 | F 57 | 0.0191 −0.0060 0.0000 | 3.84 | 18.944 | 13 |
| 220 | F 59 | −0.0058 0.0120 0.0149 | 2.12 | 10.416 | 13 |
| 221 | F 59 | 0.0058 0.0120 −0.0149 | 2.30 | 11.936 | 12 |
| 222 | F 59 | 0.0191 −0.0060 0.0000 | 4.81 | 23.298 | 12 |
| 223 | F 61 | −0.0058 0.0120 0.0149 | 1.46 | 6.982 | 13 |
| 224 | F 61 | 0.0058 0.0120 −0.0149 | 5.55 | 26.738 | 11 |
| 225 | F 61 | 0.0191 −0.0060 0.0000 | 1.84 | 9.021 | 12 |
| 226 | F 63 | −0.0058 0.0120 0.0149 | 1.35 | 6.635 | 12 |
| 227 | F 63 | 0.0058 0.0120 −0.0149 | 3.24 | 14.897 | 12 |
| 228 | F 63 | 0.0191 −0.0060 0.0000 | 4.16 | 20.414 | 10 |
| 229 | F 65 | −0.0058 0.0120 0.0149 | 3.26 | 15.380 | 13 |
| 230 | F 65 | 0.0058 0.0120 −0.0149 | 2.31 | 11.019 | 12 |
| 231 | F 65 | 0.0191 −0.0060 0.0000 | 1.99 | 10.522 | 10 |
| 232 | F 67 | −0.0058 0.0120 0.0149 | 1.71 | 7.631 | 11 |
| 233 | F 67 | 0.0058 0.0120 −0.0149 | 4.51 | 22.379 | 12 |
| 234 | F 67 | 0.0191 −0.0060 0.0000 | 4.33 | 21.067 | 12 |
| 235 | F 69 | −0.0058 0.0120 0.0149 | 1.19 | 6.955 | 13 |
| 236 | F 69 | 0.0058 0.0120 −0.0149 | 5.29 | 23.884 | 10 |
| 237 | F 69 | 0.0191 −0.0060 0.0000 | 3.28 | 14.375 | 11 |
| 238 | F 71 | −0.0058 0.0120 0.0149 | 4.75 | 26.046 | 11 |
| 239 | F 71 | 0.0058 0.0120 −0.0149 | 1.59 | 6.980 | 13 |
| 240 | F 71 | 0.0191 −0.0060 0.0000 | 5.80 | 26.205 | 12 |
| 241 | F 73 | −0.0058 0.0120 0.0149 | 1.26 | 6.053 | 12 |
| 242 | F 73 | 0.0058 0.0120 −0.0149 | 1.08 | 4.887 | 13 |
| 243 | F 73 | 0.0191 −0.0060 0.0000 | 2.29 | 12.239 | 10 |
| 244 | F 75 | −0.0058 0.0120 0.0149 | 2.65 | 11.890 | 13 |
| 245 | F 75 | 0.0058 0.0120 −0.0149 | 1.12 | 6.273 | 13 |
| 246 | F 75 | 0.0191 −0.0060 0.0000 | 6.83 | 35.001 | 11 |
| 247 | F 77 | −0.0058 0.0120 0.0149 | 3.18 | 15.887 | 11 |
| 248 | F 77 | 0.0058 0.0120 −0.0149 | 2.65 | 12.732 | 11 |
| 249 | F 77 | 0.0191 −0.0060 0.0000 | 0.60 | 3.971 | 12 |
| 250 | F 79 | −0.0058 0.0120 0.0149 | 2.38 | 12.118 | 12 |
| 251 | F 79 | 0.0058 0.0120 −0.0149 | 3.48 | 17.247 | 11 |
| 252 | F 79 | 0.0191 −0.0060 0.0000 | 0.40 | 3.206 | 12 |
| 253 | Na 81 | −0.0058 0.0120 0.0149 | 0.23 | 2.290 | 12 |
| 254 | Na 81 | 0.0058 0.0120 −0.0149 | 0.47 | 2.981 | 13 |
| 255 | Na 81 | 0.0191 −0.0060 0.0000 | 0.45 | 2.347 | 10 |
| 256 | Na 83 | −0.0058 0.0120 0.0149 | 0.61 | 2.599 | 11 |
| 257 | Na 83 | 0.0058 0.0120 −0.0149 | 0.28 | 1.164 | 11 |
| 258 | Na 83 | 0.0191 −0.0060 0.0000 | 0.63 | 4.239 | 13 |
| 259 | Sb 85 | −0.0058 0.0120 0.0149 | 3.90 | 18.830 | 11 |
| 260 | Sb 85 | 0.0058 0.0120 −0.0149 | 4.06 | 20.610 | 12 |
| 261 | Sb 85 | 0.0191 −0.0060 0.0000 | 2.54 | 12.898 | 12 |
| 262 | Sb 87 | −0.0058 0.0120 0.0149 | 4.48 | 22.112 | 10 |
| 263 | Sb 87 | 0.0058 0.0120 −0.0149 | 3.41 | 17.916 | 11 |
| 264 | Sb 87 | 0.0191 −0.0060 0.0000 | 2.74 | 13.751 | 11 |

## The run that the report quotes

```
DAV:   5    -0.672369475793E+03   -0.57186E-04   -0.10041E-02  1448   0.645E-01    0.142E-01
DAV:   6    -0.672369107801E+03    0.36799E-03   -0.25097E-03  1480   0.361E-01    0.644E-02
DAV:   7    -0.672368979820E+03    0.12798E-03   -0.35814E-04  1480   0.944E-02    0.292E-02
DAV:   8    -0.672368876752E+03    0.10307E-03   -0.75785E-05  1272   0.537E-02    0.119E-02
DAV:   9    -0.672368867686E+03    0.90657E-05   -0.40516E-05  1208   0.387E-02    0.896E-03
DAV:  10    -0.672368859213E+03    0.84727E-05   -0.99104E-06   728   0.265E-02    0.431E-03
DAV:  11    -0.672368859886E+03   -0.67282E-06   -0.90328E-06   704   0.265E-02
   1 F= -.67236886E+03 E0= -.67236886E+03  d E =-.276042E-29
```

```
  FREE ENERGIE OF THE ION-ELECTRON SYSTEM (eV)
  ---------------------------------------------------
  free  energy   TOTEN  =      -672.36885989 eV

  energy  without entropy=     -672.36885989  energy(sigma->0) =     -672.36885989
 POSITION                                       TOTAL-FORCE (eV/Angst)
 -----------------------------------------------------------------------------------
     -8.16638      0.75344     -1.81964        -0.015994     -0.007616     -0.004474
     -8.16638     -5.65844     -1.81964        -0.015732      0.002664      0.003508
     -9.70736     -7.16532      2.16894        -0.035452      0.014497      0.004818
     -9.70736     -0.75344      2.16894        -0.013357     -0.001495      0.001031
     -1.88741     -3.71288     -1.99121         0.021177     -0.010559      0.011260
     -1.88741    -10.12476     -1.99121         0.015183      0.007462      0.014067
     -0.53135     -5.37730     -6.76174         0.022480     -0.001716      0.012297
     -3.61332     -5.37730      1.21541         0.017695      0.011112     -0.013629
     -4.46889     -3.99981     -5.13571        -0.017109     -0.023721      0.017655
     -7.55085     -3.99981      2.84144        -0.008583     -0.008270      0.014908
     -6.00987     -2.41207     -1.14713        -0.006197      0.010851      0.014860
     -6.00987     -8.82395     -1.14713        -0.000372      0.005744     -0.001465
     -3.44748     -9.10489      1.99734         0.928253     -0.352994      0.023028
     -3.42840     -2.69900      1.99736         0.013620      0.004150      0.007359
     -5.15430     -7.44647      5.20399         0.006465      0.003702      0.014342
     -2.07234     -7.44647     -2.77317         0.007615     -0.001979     -0.002661
     -6.56645     -1.86112     -0.02273         0.017837     -0.010131     -0.022042
     -6.56645     -8.27300     -0.02273         0.019043     -0.008507     -0.011398
     -8.10743     -4.55077      3.96584         0.018343      0.010073     -0.020172
     -5.02546     -4.55077     -4.01131         0.019871      0.013894     -0.024082
      0.80653     -5.50340     -7.11371        -0.007305     -0.005499     -0.008294
     -2.27544     -5.50340      0.86344        -0.007819     -0.000328     -0.003917
     -1.18807     -4.52970     -2.86463        -0.006252      0.006702      0.001521
     -4.27003     -4.52970      5.11252        -0.000149      0.000480     -0.003568
     -4.47332     -5.97932      0.33219        -0.013531      0.004714      0.005956
     -4.47332      0.43256      0.33219        -0.009977      0.010728      0.002205
     -2.35776     -2.52147     -2.90343         0.006562      0.013799     -0.009416
     -2.35776     -8.93335     -2.90343         0.007176      0.008752     -0.002545
     -4.59710     -8.54784      2.39537        -0.464382      0.215855      0.124410
     -4.59710     -2.13596      2.39537        -0.008810      0.010162     -0.006621
     -2.31566     -0.66234     -1.48757         0.006708      0.000319      0.007679
     -2.31566     -7.07422     -1.48757         0.005645      0.002552      0.011068
     -3.85665     -5.74955      2.50101        -0.001042     -0.005853      0.016110
     -0.77468     -5.74955     -5.47614        -0.000132      0.000190      0.007520
     -1.13770     -3.16955     -1.01217        -0.002929      0.003164      0.001886
     -1.13770     -9.58144     -1.01217        -0.001608     -0.000525     -0.001190
     -5.76587     -3.74051     -1.05067        -0.011951      0.012249     -0.016099
     -8.84784     -3.74051      6.92648        -0.013717      0.016088     -0.013225
     -4.22489     -2.67137     -5.03924        -0.004939     -0.003436     -0.015736
     -7.30685     -2.67137      2.93791        -0.012858     -0.010408     -0.014094
     -7.10873     -1.06734     -4.57315         0.015374     -0.004526      0.005752
    -10.19069     -1.06734      3.40400         0.009710     -0.001433      0.007075
     -8.97986     -0.31485     -2.37736        -0.004543      0.006122     -0.001996
     -8.97986     -6.72673     -2.37736        -0.006539      0.003420     -0.006866
    -11.42540     -4.56846      5.24336        -0.004031      0.000973      0.001242
     -8.34343     -4.56846     -2.73379        -0.002097     -0.007201      0.001345
     -9.88441     -8.25531      1.25478        -0.000275     -0.004828     -0.001768
     -9.88441     -1.84342      1.25478        -0.001119      0.006097      0.002984
     -7.13867     -2.30953     -2.25850         0.011082      0.003841      0.008233
    -10.22063     -2.30953      5.71865         0.009073      0.004624      0.009008
    -10.52085     -6.09703      1.61121         0.004167     -0.006138     -0.008984
    -10.52085      0.31485      1.61121        -0.005735     -0.005113     -0.007894
     -8.64971      1.06734     -0.58457         0.009406      0.003746      0.010393
     -8.64971     -5.34454     -0.58457         0.011556      0.000889      0.006049
     -8.40657     -6.77198      2.16276         0.018704      0.006050     -0.007700
     -8.40657     -0.36009      2.16276         0.009667      0.008722     -0.007215
     -2.67868     -9.65421      2.97640        -0.248384      0.135244     -0.194067
     -2.67868     -3.24233      2.97640        -0.001834     -0.002388      0.004516
     -3.81642     -7.32037      4.85202        -0.009056     -0.000009     -0.010953
     -0.73446     -7.32037     -3.12514        -0.004980      0.002029     -0.005852
     -2.72905     -8.29406      1.12395        -0.135963     -0.029839      0.057842
     -2.72905     -1.88218      1.12395        -0.002654     -0.005933      0.000132
     -6.01430     -6.84444      4.32077        -0.006046     -0.013378     -0.004002
     -2.93234     -6.84444     -3.65639        -0.008995     -0.009264      0.002185
     -3.89875    -10.30230      1.08515        -0.055207      0.016577     -0.013590
     -3.89875     -3.89041      1.08515         0.005037     -0.015854     -0.001542
     -3.05611     -4.27592     -1.59321        -0.010826     -0.007726     -0.007870
     -6.13808     -4.27592      6.38395        -0.011768     -0.011662     -0.007958
     -4.98682     -1.67932     -1.67556        -0.020704     -0.006406      0.015221
     -4.98682     -8.09120     -1.67556        -0.025142     -0.007896      0.019548
     -6.52780     -4.73257      2.31301        -0.017841      0.002865      0.010510
     -3.44584     -4.73257     -5.66414        -0.017341      0.010986      0.010870
     -8.67965     -4.10236      1.73008         0.011312     -0.005511      0.010692
     -5.59768     -4.10236     -6.24707         0.012449     -0.004820      0.011547
     -6.86558      0.36010     -1.82581         0.011846     -0.006496     -0.007640
     -6.86558     -6.05178     -1.82581         0.012488     -0.008937     -0.008469
    -11.11701     -3.74257      2.79465         0.012303      0.003290      0.009164
     -8.03505     -3.74257     -5.18250         0.011617     -0.004449      0.005176
     -9.57603     -2.66931     -1.19393         0.008419      0.002093      0.009704
    -12.65800     -2.66931      6.78323         0.008863      0.001108      0.007779
     -7.75106     -5.77105      5.94232        -0.001763      0.010940      0.004153
     -4.66910     -5.77105     -2.03483         0.000221      0.010471      0.003032
     -6.21008     -7.05271      1.95374        -0.017897      0.007318     -0.002719
     -6.21008     -0.64083      1.95374         0.003152     -0.013542      0.000430
      1.15153     -5.62990     -3.00714        -0.005070      0.011969     -0.024165
     -1.93043     -5.62990      4.97001         0.002989     -0.004969     -0.013538
     -0.38945     -7.19386      0.98143        -0.020869     -0.019161     -0.003016
      2.69251     -7.19386     -6.99572        -0.006234      0.011238     -0.009635
 -----------------------------------------------------------------------------------
    total drift:                               -0.011245     -0.004328      0.004061
```

## Frequencies at the wave vectors that the supercell holds, in THz

(0.500, 0.500, 0.000): 0.99 1.29 1.45 1.54 1.59 1.68 1.74 1.83 1.88 1.91 2.04 2.07 2.19 2.22 2.39 2.47 2.58 2.60 2.66 2.72 2.81 2.88 2.91 2.94 2.99 3.09 3.19 3.25 3.33 3.41 3.48 3.49 3.55 3.64 3.89 3.96 4.08 4.18 4.24 4.31 4.41 4.52 4.82 4.91 5.02 5.16 5.35 5.39 5.67 5.70 6.17 6.23 6.50 6.57 6.72 6.74 6.98 7.11 7.96 7.97 8.12 8.17 8.88 8.93 9.83 9.83 10.07 10.07 10.39 10.40 10.94 10.95 11.15 11.15 12.34 12.36 12.86 12.94 13.89 13.91 14.70 14.72 14.74 14.77 14.92 14.92 15.23 15.24 15.58 15.59 15.77 15.78 15.84 15.86 16.34 16.34 16.71 16.72 17.47 17.51 18.09 18.11 18.70 18.71 21.21 21.21 22.53 22.55 24.61 24.63 25.33 25.39 26.69 26.72 28.29 28.31 31.07 31.13 33.61 33.67 34.27 34.30 35.14 35.18 35.61 35.64 35.88 36.00 37.31 37.60 38.29 38.47

Further known sources of error: the phonons' missing dipole–dipole term; the cell's limited size.
